# A search for the first reaction for F3-1: Sr5Ti9Hg3PbO27

Its self-consistent runs, the preliminary ones and those for corrections included. Energies and band edges depend on the cutoff and k-points, and different programs and functionals share no zero
| Program | Functional | Cutoff (eV) | Cell | Å³/atom | k-points | Energy (eV) | Pressure (GPa) | Largest force (eV/Å) |
| --- | --- | --- | --- | --- | --- | --- | --- | --- |
| VASP | r2scan+rvv10 (spin) | 500 | Hg4O4 | 16.745 | 16 | −221.33204 |  | 0.0650 |
| VASP | r2scan+rvv10 | 600 | Hg4O4 | 16.084 | 10 | −221.40338 | 0.040 | 0.0021 |
| VASP | r2scan+rvv10 | 600 | Hg4O4 | 16.084 | 36 | −221.39152 | 0.082 | 0.0040 |
| VASP | r2scan+rvv10 (spin) | 500 | Ti4O8 | 10.222 | 16 | −146.40333 |  | 0.0331 |
| VASP | r2scan+rvv10 | 600 | Ti4O8 | 10.145 | 12 | −146.45188 | 0.024 | 0.0081 |
| VASP | r2scan+rvv10 | 600 | Ti4O8 | 10.145 | 39 | −146.45347 | 0.033 | 0.0082 |
| VASP | r2scan+rvv10 (spin) | 500 | Ti6Pb2O14 | 12.158 | 10 | −348.07839 |  | 0.0840 |
| VASP | r2scan+rvv10 | 600 | Ti6Pb2O14 | 12.046 | 6 | −348.16093 | 0.039 | 0.0186 |
| VASP | r2scan+rvv10 | 600 | Ti6Pb2O14 | 12.046 | 28 | −348.16298 | 0.028 | 0.0180 |
| VASP | r2scan+rvv10 (spin) | 500 | Sr2Ti2O6 | 11.924 | 12 | −138.81966 |  | 0.0113 |
| VASP | r2scan+rvv10 | 600 | Sr2Ti2O6 | 11.824 | 6 | −138.82497 | 0.016 | 0.0024 |
| VASP | r2scan+rvv10 | 600 | Sr2Ti2O6 | 11.824 | 27 | −138.84486 | −0.049 | 0.0079 |
| VASP | r2scan+rvv10 (spin) | 500 | Ti2O4 | 10.403 | 15 | −73.14892 |  | 0.0108 |
| VASP | r2scan+rvv10 | 600 | Ti2O4 | 10.331 | 12 | −73.17050 | 0.100 | 0.0048 |
| VASP | r2scan+rvv10 | 600 | Ti2O4 | 10.331 | 42 | −73.17343 | 0.074 | 0.0068 |
| VASP | r2scan+rvv10 (spin) | 500 | Hg1Au8 | 18.165 | 8 | −443.53119 |  | 0.0740 |
| VASP | r2scan+rvv10 | 600 | Hg1Au8 | 17.655 | 9 | −443.74083 | 0.035 | 0.0020 |
| VASP | r2scan+rvv10 (spin) | 500 | Hg1Au8 | 17.655 | 26 | −443.88780 |  | 0.0307 |
| VASP | r2scan+rvv10 | 500 | Hg1Au8 | 17.655 | 26 | −443.88779 |  | 0.0299 |
| VASP | r2scan+rvv10 | 600 | Hg1Au8 | 17.655 | 42 | −444.01259 | −0.120 | 0.0259 |
| VASP | r2scan+rvv10 (spin) | 500 | Sr2Au4O8 | 14.092 | 6 | −300.77187 |  | 0.0231 |
| VASP | r2scan+rvv10 | 600 | Sr2Au4O8 | 13.831 | 5 | −300.80847 | 0.071 | 0.0050 |
| VASP | r2scan+rvv10 | 600 | Sr2Au4O8 | 13.831 | 21 | −300.80844 | 0.070 | 0.0048 |
| VASP | r2scan+rvv10 (spin) | 500 | Au7Hg1 | 18.172 | 4 | −394.19088 |  | 0.0000 |
| VASP | r2scan+rvv10 | 600 | Au7Hg1 | 17.772 | 8 | −394.49786 | 0.027 | 0.0000 |
| VASP | r2scan+rvv10 (spin) | 500 | Au7Hg1 | 17.772 | 16 | −394.61424 |  | 0.0000 |
| VASP | r2scan+rvv10 | 500 | Au7Hg1 | 17.772 | 16 | −394.61423 |  | 0.0000 |
| VASP | r2scan+rvv10 | 600 | Au7Hg1 | 17.772 | 20 | −394.65075 | −0.726 | 0.0000 |
| VASP | r2scan+rvv10 (spin) | 500 | Sr1Ti1O3 | 11.953 | 10 | −69.40312 |  | 0.0000 |
| VASP | r2scan+rvv10 | 600 | Sr1Ti1O3 | 11.838 | 8 | −69.41025 | 0.042 | 0.0000 |
| VASP | r2scan+rvv10 | 600 | Sr1Ti1O3 | 11.838 | 28 | −69.42068 | −0.004 | 0.0000 |
